# Thermoelectric transport: CaCu5P4O16, polymorph S29

The nominal charges in CaCu5P4O16 are Ca +2, Cu +2, P +5 and O -2.

Seebeck coefficient from the bands alone at 300 K, by net doping, for S29 with a gap of 2.55 eV, in μV/K (VASP, r²SCAN+U without spin–orbit coupling; BoltzTraP2; ± is the largest change with a tenth of the k-points left out)
| State | Carriers | 10¹⁸ per cm³ | 10¹⁹ | 10²⁰ | 10¹⁹, with the rate following the density of states |
| --- | --- | --- | --- | --- | --- |
| S29 | holes (too heavy for band transport) | +618 | +420 ± 1 | +224 | +388 |
| S29 | electrons (too heavy for band transport) | −690 | −491 ± 1 | −291 | −487 |

Spins
U − J is 3.3 eV on Cu d, as fixed by matching HSE06's moment in this compound. The moments were started opposed, as in the lowest of the calculated orders that fit this cell, and the cell ended with 2.0 μB. That state is kept at every temperature. That parts the two spins' edges by 195 meV for holes and 151 meV for electrons. Once heat disorders the moments both spins would count alike, which can double a band's effective density of states and add up to (k/e) ln 2 to the size of its Seebeck coefficient.

No power factor or zT
Neither is given for holes and electrons, since their scattering wasn't calculated.
